# Raman spectrum: Fe5Ni4O2F14, polymorph F1 (part 1 of 2)

The nominal charges in Fe5Ni4O2F14 are Fe +2, Ni +2, O -2 and F -1.

Polymorph F1 of Fe5Ni4O2F14 has several orderings, and each that is calculated stands for those nearest to it. At 300 K, ordering F1-420 (P1) stands for 56% of the polymorph. Orderings that stand for the other 44% weren't taken further.

## The Raman tensors

A vibration scatters light if it changes the polarisability. The modes are from r²SCAN+rVV10 with a Hubbard U of 2.67 eV on Fe and 3.56 eV on Ni. Each allowed mode was frozen in, by 0.03 Å for the atom that moves most and in both senses, and ε∞ was calculated for both in HSE06, in our DFT code, on a mesh of 3×3×1 k-points. The slope of the polarisability is V/4π times that of ε∞, and was averaged over the symmetry. This took the place of third-order perturbation theory, which was used only without spin.

The log of the vibrations tells of the spins and the U.

Our DFT code returned these values of ε∞, as xx, yy, zz, yz, xz and xy, with the normal coordinate Q in Å √amu:

| cm⁻¹ | Symmetry | Q | At +Q | At −Q |
| --- | --- | --- | --- | --- |
| 42.4 | A | 0.8520 | 2.690055 2.753357 2.597974 0.013736 -0.017433 0.073950 | 2.689474 2.753920 2.597531 0.013383 -0.017247 0.073828 |
| 51.1 | A | 0.7483 | 2.690294 2.753186 2.597866 0.013423 -0.017418 0.074030 | 2.689231 2.754084 2.597635 0.013689 -0.017269 0.073726 |
| 64.2 | A | 0.6396 | 2.690399 2.754121 2.598318 0.013477 -0.017213 0.074122 | 2.689123 2.753065 2.597201 0.013639 -0.017497 0.073546 |
| 69.9 | A | 0.8093 | 2.689984 2.753975 2.597275 0.013269 -0.017129 0.073704 | 2.689563 2.753269 2.598344 0.013835 -0.017585 0.073973 |
| 75.2 | A | 0.7746 | 2.689902 2.753795 2.598164 0.013483 -0.018014 0.073860 | 2.689677 2.753498 2.597517 0.013651 -0.016716 0.073838 |
| 83.3 | A | 0.5867 | 2.689285 2.753599 2.596930 0.013233 -0.017636 0.073739 | 2.690329 2.753764 2.598685 0.013875 -0.017046 0.074038 |
| 87.3 | A | 0.5198 | 2.689905 2.754423 2.598862 0.013412 -0.017749 0.073863 | 2.689684 2.752906 2.596731 0.013694 -0.016933 0.073892 |
| 95.6 | A | 0.3961 | 2.689359 2.753474 2.597785 0.013669 -0.017117 0.073584 | 2.690181 2.753729 2.597779 0.013468 -0.017593 0.074089 |
| 98.2 | A | 0.5256 | 2.689541 2.754254 2.597854 0.013769 -0.016909 0.073629 | 2.690017 2.753026 2.597748 0.013357 -0.017815 0.074070 |
| 103.4 | A | 0.3789 | 2.689378 2.753703 2.597349 0.013533 -0.017220 0.073862 | 2.690190 2.753507 2.598264 0.013596 -0.017506 0.073775 |
| 103.8 | A | 0.5296 | 2.689831 2.753457 2.597471 0.013456 -0.017635 0.073860 | 2.689882 2.753848 2.598313 0.013677 -0.017105 0.073722 |
| 107.9 | A | 0.4369 | 2.690304 2.754130 2.597748 0.013387 -0.017162 0.073491 | 2.689267 2.753105 2.597890 0.013722 -0.017531 0.074160 |
| 111.4 | A | 0.4385 | 2.690218 2.753516 2.597621 0.013559 -0.017557 0.073867 | 2.689411 2.753755 2.598052 0.013580 -0.017192 0.073753 |
| 113.6 | A | 0.4681 | 2.689486 2.753545 2.598023 0.013696 -0.017417 0.073961 | 2.690146 2.753737 2.597653 0.013402 -0.017237 0.073676 |
| 115.6 | A | 0.4394 | 2.689818 2.753421 2.597599 0.013751 -0.017793 0.073811 | 2.689807 2.753825 2.598038 0.013364 -0.016906 0.073830 |
| 117.3 | A | 0.4626 | 2.689513 2.753415 2.597300 0.013718 -0.017427 0.074091 | 2.690108 2.753863 2.598383 0.013379 -0.017243 0.073545 |
| 123.4 | A | 0.5598 | 2.689308 2.754249 2.597859 0.013573 -0.017215 0.073820 | 2.690438 2.753187 2.597912 0.013578 -0.017556 0.073860 |
| 124.8 | A | 0.5135 | 2.690159 2.753664 2.598056 0.013549 -0.017771 0.073875 | 2.689632 2.753756 2.597743 0.013520 -0.016891 0.073775 |
| 125.4 | A | 0.5712 | 2.690930 2.753870 2.598029 0.013450 -0.018132 0.074398 | 2.688828 2.753524 2.597722 0.013640 -0.016614 0.073330 |
| 127.6 | A | 0.5927 | 2.689650 2.754098 2.598428 0.014517 -0.017466 0.073644 | 2.690041 2.753315 2.597231 0.012675 -0.017202 0.074118 |
| 130.2 | A | 0.5515 | 2.689366 2.754139 2.598019 0.013818 -0.017126 0.074005 | 2.690352 2.753317 2.597752 0.013343 -0.017613 0.073642 |
| 138.8 | A | 0.7558 | 2.690734 2.754502 2.598467 0.013350 -0.017385 0.074281 | 2.689178 2.753219 2.597484 0.013880 -0.017330 0.073478 |
| 141.2 | A | 0.4245 | 2.689953 2.754172 2.597094 0.013124 -0.016362 0.074292 | 2.689742 2.753125 2.598618 0.014025 -0.018345 0.073393 |
| 145.2 | A | 0.3142 | 2.689718 2.753624 2.598055 0.013507 -0.017353 0.073799 | 2.689879 2.753671 2.597592 0.013606 -0.017342 0.073906 |
| 147.5 | A | 0.2889 | 2.689880 2.753650 2.597977 0.013689 -0.017405 0.073789 | 2.689662 2.753582 2.597607 0.013398 -0.017251 0.073906 |
| 152.6 | A | 0.5327 | 2.690167 2.753008 2.598149 0.013677 -0.017214 0.074029 | 2.689589 2.754348 2.597653 0.013468 -0.017525 0.073637 |
| 153.8 | A | 0.3484 | 2.689411 2.753316 2.597329 0.013546 -0.016794 0.073861 | 2.690192 2.753950 2.598353 0.013560 -0.017928 0.073807 |
| 155.3 | A | 0.4689 | 2.689568 2.753303 2.597887 0.013601 -0.017199 0.073927 | 2.690098 2.754078 2.597894 0.013567 -0.017528 0.073750 |
| 155.6 | A | 0.4955 | 2.689643 2.754222 2.597638 0.013623 -0.017168 0.073779 | 2.690067 2.753169 2.598137 0.013504 -0.017576 0.073859 |
| 158.2 | A | 0.5121 | 2.689464 2.754012 2.598062 0.013766 -0.016492 0.073938 | 2.690300 2.753419 2.597811 0.013339 -0.018145 0.073725 |
| 161.8 | A | 0.5697 | 2.689417 2.752852 2.595717 0.013012 -0.016173 0.073282 | 2.690561 2.754683 2.600318 0.014097 -0.018600 0.074464 |
| 162.9 | A | 0.4844 | 2.689421 2.753888 2.596804 0.013846 -0.016982 0.073845 | 2.690331 2.753584 2.599027 0.013246 -0.017643 0.073846 |
| 163.0 | A | 0.5552 | 2.690279 2.753531 2.598685 0.013672 -0.017629 0.073890 | 2.689671 2.754098 2.597267 0.013399 -0.017117 0.073827 |
| 165.6 | A | 0.5308 | 2.690194 2.753480 2.597456 0.013447 -0.017089 0.073837 | 2.689571 2.754048 2.598411 0.013627 -0.017631 0.073862 |
| 167.1 | A | 0.5242 | 2.689943 2.754830 2.598073 0.013615 -0.017266 0.074198 | 2.690117 2.752931 2.597644 0.013491 -0.017417 0.073528 |
| 169.6 | A | 0.3660 | 2.689772 2.753837 2.597961 0.013505 -0.017162 0.073950 | 2.689851 2.753465 2.597751 0.013625 -0.017553 0.073709 |
| 172.9 | A | 0.4816 | 2.689845 2.753533 2.596869 0.013379 -0.017328 0.073405 | 2.689936 2.753965 2.598980 0.013729 -0.017359 0.074284 |
| 173.6 | A | 0.3232 | 2.689778 2.753701 2.598028 0.013772 -0.017396 0.073859 | 2.689845 2.753565 2.597604 0.013364 -0.017328 0.073818 |
| 175.5 | A | 0.5931 | 2.690004 2.753903 2.598907 0.013473 -0.017904 0.073957 | 2.689971 2.753786 2.597005 0.013622 -0.016853 0.073770 |
| 177.3 | A | 0.4912 | 2.690098 2.753634 2.597102 0.013683 -0.016748 0.073634 | 2.689897 2.754202 2.598689 0.013473 -0.017993 0.074037 |
| 178.2 | A | 0.4266 | 2.690086 2.753963 2.597525 0.013183 -0.017488 0.073757 | 2.689577 2.753465 2.598252 0.013936 -0.017198 0.073913 |
| 180.8 | A | 0.4340 | 2.689638 2.754722 2.598519 0.013316 -0.017530 0.074135 | 2.690022 2.752644 2.597242 0.013803 -0.017192 0.073545 |
| 182.2 | A | 0.4508 | 2.689771 2.754047 2.599180 0.013422 -0.018294 0.073794 | 2.689901 2.753348 2.596673 0.013679 -0.016426 0.073891 |
| 184.7 | A | 0.4063 | 2.690163 2.754889 2.597470 0.014079 -0.017359 0.074177 | 2.689525 2.752533 2.598223 0.013057 -0.017347 0.073593 |
| 187.8 | A | 0.2911 | 2.689322 2.753306 2.597933 0.013535 -0.017525 0.073945 | 2.690250 2.753938 2.597697 0.013577 -0.017182 0.073739 |
| 189.8 | A | 0.5187 | 2.689542 2.753399 2.596907 0.013450 -0.017278 0.073227 | 2.690248 2.754090 2.599029 0.013696 -0.017418 0.074493 |
| 195.3 | A | 0.4183 | 2.690992 2.754253 2.598825 0.013401 -0.017443 0.073446 | 2.688717 2.753183 2.596959 0.013736 -0.017277 0.074266 |
| 197.7 | A | 0.3782 | 2.690180 2.753885 2.598144 0.013711 -0.017570 0.073750 | 2.689486 2.753475 2.597605 0.013412 -0.017151 0.073935 |
| 201.3 | A | 0.4229 | 2.689776 2.753940 2.599113 0.014000 -0.017527 0.074284 | 2.689974 2.753494 2.596761 0.013160 -0.017159 0.073414 |
| 201.6 | A | 0.3965 | 2.689946 2.753792 2.598377 0.013588 -0.017918 0.073814 | 2.689744 2.753675 2.597444 0.013518 -0.016827 0.073863 |
| 205.0 | A | 0.3339 | 2.689562 2.753941 2.597857 0.013708 -0.017021 0.073874 | 2.690044 2.753387 2.597802 0.013400 -0.017680 0.073806 |
| 206.9 | A | 0.5271 | 2.689551 2.752736 2.597941 0.013160 -0.017711 0.074344 | 2.690367 2.754906 2.598013 0.013962 -0.017034 0.073431 |
| 210.2 | A | 0.4671 | 2.690169 2.753740 2.597685 0.013179 -0.017384 0.073943 | 2.689590 2.753747 2.598147 0.013938 -0.017278 0.073762 |
| 218.9 | A | 0.4031 | 2.689923 2.753368 2.597689 0.014006 -0.017176 0.073850 | 2.689815 2.754008 2.598193 0.013144 -0.017565 0.073807 |
| 219.3 | A | 0.3064 | 2.689726 2.753222 2.597369 0.013529 -0.016948 0.074068 | 2.689874 2.754061 2.598284 0.013587 -0.017765 0.073600 |
| 227.3 | A | 0.6719 | 2.690361 2.753979 2.599698 0.013509 -0.016949 0.073792 | 2.689781 2.753880 2.596581 0.013511 -0.017626 0.073902 |
| 229.5 | A | 0.5581 | 2.691893 2.754407 2.597299 0.013900 -0.017810 0.072806 | 2.688216 2.753437 2.599275 0.013298 -0.017021 0.074861 |
| 235.5 | A | 0.4709 | 2.691357 2.753987 2.597093 0.013654 -0.017170 0.072869 | 2.688673 2.753608 2.599039 0.013508 -0.017602 0.074659 |
| 238.6 | A | 0.3068 | 2.690719 2.753511 2.597995 0.013270 -0.017371 0.073815 | 2.688948 2.753895 2.597712 0.013861 -0.017367 0.073890 |
| 241.9 | A | 0.4288 | 2.690771 2.754040 2.596951 0.013868 -0.017309 0.072746 | 2.689037 2.753467 2.599023 0.013237 -0.017399 0.074950 |
| 244.1 | A | 0.2293 | 2.690671 2.753772 2.597889 0.014002 -0.016876 0.073499 | 2.688963 2.753577 2.597687 0.013130 -0.017863 0.074190 |
| 245.7 | A | 0.2175 | 2.690171 2.753788 2.597454 0.013088 -0.017710 0.073554 | 2.689334 2.753391 2.598076 0.014043 -0.016992 0.074116 |
| 247.9 | A | 0.3656 | 2.689914 2.754317 2.597462 0.013222 -0.017186 0.073495 | 2.689913 2.753206 2.598357 0.013936 -0.017543 0.074177 |
| 254.0 | A | 0.1845 | 2.689413 2.753438 2.597614 0.013457 -0.017310 0.073329 | 2.690132 2.753775 2.597881 0.013666 -0.017397 0.074334 |
| 254.8 | A | 0.3136 | 2.689661 2.753704 2.597656 0.013013 -0.017883 0.074576 | 2.690089 2.753691 2.598003 0.014104 -0.016859 0.073147 |
| 257.0 | A | 0.2213 | 2.690225 2.753494 2.598359 0.012984 -0.017748 0.073492 | 2.689381 2.753798 2.597233 0.014144 -0.016987 0.074180 |
| 260.8 | A | 0.6685 | 2.691324 2.754766 2.598860 0.012786 -0.017628 0.073319 | 2.689286 2.753443 2.597590 0.014303 -0.016986 0.074249 |
| 265.8 | A | 0.3724 | 2.691577 2.755236 2.598529 0.014519 -0.016992 0.072967 | 2.688317 2.752386 2.597266 0.012586 -0.017730 0.074766 |
| 267.2 | A | 0.5001 | 2.690726 2.754001 2.598229 0.012815 -0.018397 0.074023 | 2.689420 2.753983 2.597913 0.014334 -0.016360 0.073825 |
| 268.9 | A | 0.5829 | 2.689949 2.753898 2.597093 0.013833 -0.016562 0.073841 | 2.690213 2.754093 2.599475 0.013300 -0.018265 0.073840 |
| 270.4 | A | 0.3446 | 2.690646 2.754143 2.598149 0.014873 -0.016309 0.073840 | 2.688934 2.753397 2.597786 0.012213 -0.018322 0.074178 |
| 271.3 | A | 0.3691 | 2.686578 2.751958 2.596253 0.014986 -0.016695 0.074285 | 2.693230 2.755616 2.599589 0.012138 -0.018008 0.073444 |
| 274.2 | A | 0.5710 | 2.689972 2.752958 2.597266 0.012184 -0.017268 0.074328 | 2.690199 2.754816 2.599055 0.014947 -0.017396 0.073343 |
| 275.9 | A | 0.4079 | 2.689809 2.754557 2.598892 0.015597 -0.016436 0.073792 | 2.689952 2.753104 2.597172 0.011571 -0.018230 0.074132 |
| 277.8 | A | 0.3208 | 2.689142 2.754640 2.597761 0.014489 -0.016740 0.073625 | 2.690474 2.752764 2.598035 0.012646 -0.017965 0.074223 |
| 280.8 | A | 0.4698 | 2.687811 2.754534 2.597180 0.012279 -0.017992 0.073181 | 2.691902 2.752974 2.598707 0.014836 -0.016672 0.074670 |
| 283.9 | A | 0.5122 | 2.690562 2.752354 2.597551 0.014081 -0.016962 0.074882 | 2.689324 2.755231 2.598383 0.013069 -0.017735 0.072804 |
| 284.0 | A | 0.5040 | 2.689657 2.755102 2.598423 0.012866 -0.018205 0.073372 | 2.690096 2.752422 2.597527 0.014239 -0.016500 0.074425 |
| 285.6 | A | 0.2968 | 2.689879 2.753971 2.597298 0.013430 -0.017680 0.074216 | 2.689601 2.753193 2.598361 0.013696 -0.017030 0.073486 |
| 288.7 | A | 0.4622 | 2.689605 2.753904 2.597861 0.014797 -0.016048 0.073335 | 2.690092 2.753610 2.597877 0.012311 -0.018671 0.074456 |
| 289.4 | A | 0.4114 | 2.691020 2.753939 2.598775 0.013527 -0.017474 0.074249 | 2.688737 2.753435 2.597004 0.013593 -0.017210 0.073486 |
| 294.1 | A | 0.3830 | 2.690653 2.752072 2.597717 0.013301 -0.017675 0.074328 | 2.688947 2.755251 2.597987 0.013817 -0.017024 0.073412 |
| 295.4 | A | 0.2436 | 2.690200 2.753471 2.597733 0.013769 -0.016997 0.073747 | 2.689353 2.753768 2.597847 0.013362 -0.017714 0.073949 |
| 298.7 | A | 0.5271 | 2.689537 2.754808 2.597288 0.014212 -0.017188 0.074299 | 2.690489 2.752956 2.598589 0.012803 -0.017499 0.073496 |
| 304.1 | A | 0.2779 | 2.688946 2.754798 2.597414 0.013950 -0.017281 0.074000 | 2.690740 2.752493 2.598185 0.013112 -0.017458 0.073767 |
| 307.8 | A | 0.3827 | 2.689322 2.753016 2.597631 0.013384 -0.017008 0.073727 | 2.690428 2.754315 2.598105 0.013740 -0.017663 0.073998 |
| 308.1 | A | 0.6133 | 2.690760 2.752753 2.597970 0.013118 -0.017314 0.074509 | 2.689454 2.755155 2.598007 0.013959 -0.017345 0.073270 |
| 314.0 | A | 0.5621 | 2.690025 2.754964 2.598767 0.012605 -0.018406 0.074145 | 2.690121 2.753209 2.597396 0.014519 -0.016386 0.073826 |
| 317.7 | A | 0.3548 | 2.689693 2.753374 2.597417 0.013612 -0.016481 0.072701 | 2.690221 2.754192 2.598386 0.013475 -0.018208 0.075010 |
| 319.4 | A | 0.5662 | 2.689732 2.754256 2.598127 0.012799 -0.017911 0.074716 | 2.690057 2.754097 2.598105 0.014155 -0.016923 0.073335 |
| 324.7 | A | 0.3935 | 2.689035 2.753143 2.597491 0.013445 -0.018393 0.075242 | 2.690989 2.754407 2.598241 0.013669 -0.016249 0.072454 |
| 325.9 | A | 0.3550 | 2.690825 2.754083 2.597544 0.013043 -0.017395 0.073492 | 2.689149 2.753453 2.598105 0.014086 -0.017244 0.074186 |
| 328.0 | A | 0.3543 | 2.690287 2.753241 2.599108 0.013431 -0.017684 0.073104 | 2.689354 2.754077 2.596553 0.013718 -0.017036 0.074629 |
| 332.2 | A | 0.3757 | 2.689576 2.753624 2.597839 0.013234 -0.016866 0.073509 | 2.689963 2.753842 2.597866 0.013744 -0.017774 0.074213 |
| 337.3 | A | 0.3398 | 2.690133 2.753734 2.597913 0.013352 -0.017328 0.073873 | 2.689485 2.753621 2.597820 0.013692 -0.017328 0.073872 |
| 343.3 | A | 0.3343 | 2.690185 2.753683 2.598185 0.013786 -0.017245 0.073811 | 2.689498 2.753685 2.597499 0.013416 -0.017513 0.073921 |
| 345.3 | A | 0.2729 | 2.689544 2.752971 2.598489 0.013794 -0.017632 0.073435 | 2.690129 2.754319 2.597234 0.013330 -0.017063 0.074257 |
| 348.6 | A | 0.3476 | 2.689135 2.753328 2.596779 0.014215 -0.017773 0.074229 | 2.690593 2.754063 2.598875 0.012977 -0.016977 0.073489 |
| 351.4 | A | 0.3352 | 2.690950 2.753941 2.598717 0.013194 -0.016721 0.073318 | 2.688720 2.753415 2.597022 0.013889 -0.017927 0.074379 |
| 353.7 | A | 0.2966 | 2.689646 2.753422 2.597944 0.013777 -0.017668 0.074043 | 2.689998 2.753920 2.597835 0.013375 -0.017114 0.073641 |
| 355.1 | A | 0.4331 | 2.689189 2.752809 2.597735 0.013899 -0.018367 0.074251 | 2.690731 2.754672 2.598157 0.013302 -0.016409 0.073456 |
| 356.1 | A | 0.2938 | 2.689556 2.753330 2.597180 0.013536 -0.017030 0.074049 | 2.690089 2.754041 2.598515 0.013519 -0.017705 0.073615 |
| 356.9 | A | 0.3546 | 2.688764 2.752760 2.596930 0.013552 -0.017500 0.074089 | 2.690986 2.754631 2.598850 0.013569 -0.017143 0.073619 |
| 360.0 | A | 0.2953 | 2.689499 2.752154 2.597031 0.013488 -0.017711 0.073703 | 2.690306 2.755232 2.598605 0.013677 -0.017106 0.073998 |
| 360.8 | A | 0.3095 | 2.690158 2.753545 2.597939 0.013498 -0.017275 0.073475 | 2.689485 2.753803 2.597797 0.013671 -0.017519 0.074216 |
| 365.9 | A | 0.3247 | 2.690995 2.754485 2.598984 0.013165 -0.017433 0.073193 | 2.688572 2.752833 2.596631 0.013941 -0.017195 0.074546 |
| 369.1 | A | 0.4279 | 2.686571 2.752732 2.594883 0.013225 -0.017919 0.076082 | 2.692939 2.754917 2.600980 0.013812 -0.016730 0.071869 |
| 370.4 | A | 0.4263 | 2.690480 2.753651 2.598412 0.013300 -0.016905 0.072644 | 2.689380 2.753680 2.597368 0.013840 -0.017720 0.075264 |
| 373.0 | A | 0.3346 | 2.688664 2.752301 2.596891 0.013213 -0.017854 0.073796 | 2.690939 2.755172 2.598961 0.013880 -0.016810 0.073878 |
| 375.9 | A | 0.2945 | 2.689535 2.753510 2.598209 0.014164 -0.017441 0.073603 | 2.690103 2.753815 2.597365 0.012944 -0.017299 0.074081 |
| 378.5 | A | 0.4122 | 2.689570 2.753141 2.597670 0.014019 -0.018026 0.073883 | 2.690039 2.754221 2.597954 0.013104 -0.016659 0.073866 |
| 383.5 | A | 0.3171 | 2.690552 2.752872 2.598182 0.012371 -0.017369 0.073450 | 2.689282 2.754712 2.597485 0.014813 -0.017338 0.074304 |
| 386.6 | A | 0.3698 | 2.690605 2.754464 2.599019 0.013533 -0.017717 0.073681 | 2.689246 2.753091 2.596705 0.013634 -0.017031 0.074025 |
| 386.9 | A | 0.3706 | 2.688658 2.752976 2.596572 0.013240 -0.017523 0.074530 | 2.691254 2.754491 2.599274 0.013866 -0.017272 0.073040 |
| 392.9 | A | 0.2891 | 2.690069 2.753653 2.598055 0.013699 -0.017175 0.073974 | 2.689556 2.753625 2.597580 0.013451 -0.017621 0.073694 |
| 396.6 | A | 0.4068 | 2.689530 2.753586 2.597403 0.014015 -0.017256 0.073697 | 2.690133 2.753800 2.598214 0.013161 -0.017477 0.074061 |
| 397.6 | A | 0.3452 | 2.689548 2.754247 2.597053 0.013570 -0.017568 0.074185 | 2.690147 2.753122 2.598607 0.013471 -0.017119 0.073476 |
| 399.4 | A | 0.3085 | 2.689473 2.753453 2.598397 0.012907 -0.017853 0.073260 | 2.690197 2.753865 2.597221 0.014238 -0.016908 0.074406 |
| 406.2 | A | 0.3049 | 2.689284 2.754308 2.597063 0.013751 -0.017707 0.074051 | 2.690608 2.753228 2.598653 0.013308 -0.016993 0.073644 |
| 410.6 | A | 0.4067 | 2.688642 2.752695 2.596511 0.015064 -0.016796 0.073892 | 2.691340 2.754836 2.599344 0.011946 -0.017838 0.073926 |
| 414.6 | A | 0.4196 | 2.690310 2.752958 2.598469 0.014073 -0.017140 0.073703 | 2.689590 2.754451 2.597306 0.013074 -0.017495 0.073942 |
| 418.2 | A | 0.3372 | 2.689585 2.754822 2.598373 0.013844 -0.017313 0.073415 | 2.690335 2.752935 2.597541 0.013245 -0.017473 0.074302 |
| 423.5 | A | 0.3937 | 2.690113 2.754014 2.597088 0.013745 -0.017202 0.074295 | 2.689688 2.753471 2.598769 0.013399 -0.017572 0.073329 |
| 424.0 | A | 0.3827 | 2.689644 2.753633 2.597652 0.013132 -0.017376 0.074057 | 2.690182 2.753913 2.598166 0.013936 -0.017329 0.073613 |
| 429.4 | A | 0.3854 | 2.690935 2.753165 2.598449 0.013733 -0.017017 0.074025 | 2.689245 2.754409 2.597405 0.013406 -0.017663 0.073721 |
| 432.3 | A | 0.2047 | 2.690177 2.753747 2.598262 0.013932 -0.017127 0.073778 | 2.689548 2.753739 2.597367 0.013203 -0.017602 0.073933 |
| 434.4 | A | 0.2980 | 2.689912 2.753078 2.597688 0.013603 -0.017524 0.073910 | 2.689829 2.754336 2.598069 0.013504 -0.017179 0.073771 |
| 441.5 | A | 0.2747 | 2.689537 2.752578 2.598598 0.015189 -0.016890 0.073621 | 2.690262 2.754880 2.597239 0.011878 -0.017904 0.074013 |
| 452.7 | A | 0.1881 | 2.690934 2.754869 2.598791 0.012846 -0.018074 0.074013 | 2.688803 2.752507 2.596856 0.014283 -0.016620 0.073685 |
| 455.0 | A | 0.4847 | 2.690695 2.753835 2.598212 0.013076 -0.017188 0.073920 | 2.689692 2.753910 2.597887 0.014157 -0.017544 0.073953 |
| 458.9 | A | 0.4140 | 2.689354 2.754490 2.597954 0.012989 -0.017044 0.073675 | 2.690610 2.753705 2.598219 0.014034 -0.017679 0.074039 |
| 462.2 | A | 0.4197 | 2.691028 2.755762 2.598916 0.012887 -0.018314 0.073764 | 2.689496 2.752440 2.597637 0.014308 -0.016529 0.074081 |
| 466.1 | A | 0.3699 | 2.689952 2.753701 2.599508 0.013568 -0.017397 0.073402 | 2.690304 2.754322 2.596759 0.013503 -0.017375 0.074354 |
| 469.7 | A | 0.4622 | 2.690521 2.752949 2.598735 0.013065 -0.017168 0.074027 | 2.690337 2.755406 2.597840 0.014048 -0.017543 0.073819 |
| 473.3 | A | 0.3878 | 2.692286 2.755743 2.599094 0.014778 -0.017587 0.074117 | 2.688245 2.752567 2.597345 0.012290 -0.017160 0.073724 |
| 477.5 | A | 0.3379 | 2.690532 2.755247 2.597983 0.013499 -0.017631 0.073808 | 2.689982 2.753011 2.598288 0.013651 -0.017013 0.073844 |
| 482.0 | A | 0.2813 | 2.691123 2.755491 2.598601 0.012860 -0.017707 0.074050 | 2.689092 2.752421 2.597517 0.014258 -0.017087 0.073725 |
| 487.9 | A | 0.1994 | 2.690309 2.754349 2.597703 0.014172 -0.017073 0.074143 | 2.689660 2.753188 2.598148 0.012883 -0.017624 0.073507 |
| 514.2 | A | 0.4778 | 2.689287 2.753378 2.597030 0.013212 -0.016863 0.074369 | 2.693355 2.756275 2.602164 0.013803 -0.017724 0.072541 |
| 517.2 | A | 0.3716 | 2.690662 2.753600 2.599148 0.013872 -0.018107 0.073414 | 2.690698 2.754936 2.598566 0.013203 -0.016508 0.073860 |
| 520.8 | A | 0.4474 | 2.691805 2.755988 2.600346 0.013271 -0.016110 0.073298 | 2.690315 2.753212 2.598499 0.013750 -0.018512 0.073756 |
| 526.5 | A | 0.4353 | 2.689327 2.752950 2.597332 0.013320 -0.017225 0.073918 | 2.692481 2.756036 2.601406 0.013648 -0.017275 0.073213 |
| 531.4 | A | 0.3091 | 2.689722 2.753135 2.597945 0.012530 -0.016818 0.073631 | 2.691301 2.755905 2.599100 0.014535 -0.017893 0.074338 |
| 531.8 | A | 0.2588 | 2.691510 2.756369 2.598938 0.013677 -0.017191 0.074593 | 2.689171 2.752418 2.597611 0.013340 -0.017507 0.073441 |
| 549.1 | A | 0.1730 | 2.688333 2.751447 2.598268 0.013760 -0.018156 0.072802 | 2.691792 2.756714 2.597904 0.013464 -0.016571 0.075185 |
| 560.9 | A | 0.2067 | 2.688992 2.752448 2.596671 0.012575 -0.016696 0.073848 | 2.691678 2.756353 2.600061 0.014640 -0.018100 0.074340 |
| 584.0 | A | 0.1481 | 2.689971 2.754645 2.598632 0.014273 -0.018489 0.074272 | 2.690110 2.753320 2.597551 0.012984 -0.016335 0.073669 |

So the Raman tensors, in Å²/√amu, are as follows, with one for each partner of a degenerate mode.

| cm⁻¹ | Symmetry | xx | yy | zz | yz | xz | xy |
| --- | --- | --- | --- | --- | --- | --- | --- |
| 42.4 | A | 0.016 | -0.015 | 0.012 | 0.010 | -0.005 | 0.003 |
| 51.1 | A | 0.032 | -0.027 | 0.007 | -0.008 | -0.005 | 0.009 |
| 64.2 | A | 0.046 | 0.038 | 0.040 | -0.006 | 0.010 | 0.021 |
| 69.9 | A | 0.012 | 0.020 | -0.030 | -0.016 | 0.013 | -0.008 |
| 75.2 | A | 0.007 | 0.009 | 0.019 | -0.005 | -0.038 | 0.001 |
| 83.3 | A | -0.041 | -0.006 | -0.068 | -0.025 | -0.023 | -0.012 |
| 87.3 | A | 0.010 | 0.067 | 0.094 | -0.012 | -0.036 | -0.001 |
| 95.6 | A | -0.047 | -0.015 | 0.000 | 0.011 | 0.028 | -0.029 |
| 98.2 | A | -0.021 | 0.053 | 0.005 | 0.018 | 0.039 | -0.019 |
| 103.4 | A | -0.049 | 0.012 | -0.055 | -0.004 | 0.017 | 0.005 |
| 103.8 | A | -0.002 | -0.017 | -0.036 | -0.009 | -0.023 | 0.006 |
| 107.9 | A | 0.054 | 0.054 | -0.007 | -0.017 | 0.019 | -0.035 |
| 111.4 | A | 0.042 | -0.012 | -0.022 | -0.001 | -0.019 | 0.006 |
| 113.6 | A | -0.032 | -0.009 | 0.018 | 0.014 | -0.009 | 0.014 |
| 115.6 | A | 0.001 | -0.021 | -0.023 | 0.020 | -0.046 | -0.001 |
| 117.3 | A | -0.029 | -0.022 | -0.054 | 0.017 | -0.009 | 0.027 |
| 123.4 | A | -0.046 | 0.043 | -0.002 | 0.000 | 0.014 | -0.002 |
| 124.8 | A | 0.023 | -0.004 | 0.014 | 0.001 | -0.039 | 0.004 |
| 125.4 | A | 0.084 | 0.014 | 0.012 | -0.008 | -0.061 | 0.043 |
| 127.6 | A | -0.015 | 0.030 | 0.046 | 0.071 | -0.010 | -0.018 |
| 130.2 | A | -0.041 | 0.034 | 0.011 | 0.020 | 0.020 | 0.015 |
| 138.8 | A | 0.047 | 0.039 | 0.030 | -0.016 | -0.002 | 0.024 |
| 141.2 | A | 0.011 | 0.056 | -0.082 | -0.049 | 0.107 | 0.048 |
| 145.2 | A | -0.012 | -0.003 | 0.034 | -0.007 | -0.001 | -0.008 |
| 147.5 | A | 0.017 | 0.005 | 0.029 | 0.023 | -0.012 | -0.009 |
| 152.6 | A | 0.025 | -0.058 | 0.021 | 0.009 | 0.013 | 0.017 |
| 153.8 | A | -0.051 | -0.042 | -0.067 | -0.001 | 0.074 | 0.004 |
| 155.3 | A | -0.026 | -0.038 | 0.000 | 0.002 | 0.016 | 0.009 |
| 155.6 | A | -0.020 | 0.049 | -0.023 | 0.006 | 0.019 | -0.004 |
| 158.2 | A | -0.037 | 0.026 | 0.011 | 0.019 | 0.074 | 0.009 |
| 161.8 | A | -0.046 | -0.073 | -0.185 | -0.043 | 0.097 | -0.048 |
| 162.9 | A | -0.043 | 0.014 | -0.105 | 0.028 | 0.031 | 0.000 |
| 163.0 | A | 0.025 | -0.023 | 0.058 | 0.011 | -0.021 | 0.002 |
| 165.6 | A | 0.027 | -0.024 | -0.041 | -0.008 | 0.023 | -0.001 |
| 167.1 | A | -0.008 | 0.083 | 0.019 | 0.006 | 0.006 | 0.029 |
| 169.6 | A | -0.005 | 0.023 | 0.013 | -0.007 | 0.024 | 0.015 |
| 172.9 | A | -0.004 | -0.021 | -0.100 | -0.017 | 0.002 | -0.041 |
| 173.6 | A | -0.005 | 0.010 | 0.030 | 0.029 | -0.005 | 0.003 |
| 175.5 | A | 0.001 | 0.005 | 0.073 | -0.006 | -0.040 | 0.007 |
| 177.3 | A | 0.009 | -0.026 | -0.074 | 0.010 | 0.058 | -0.019 |
| 178.2 | A | 0.027 | 0.027 | -0.039 | -0.040 | -0.015 | -0.009 |
| 180.8 | A | -0.020 | 0.109 | 0.067 | -0.025 | -0.018 | 0.031 |
| 182.2 | A | -0.007 | 0.035 | 0.127 | -0.013 | -0.095 | -0.005 |
| 184.7 | A | 0.036 | 0.133 | -0.042 | 0.057 | -0.001 | 0.033 |
| 187.8 | A | -0.073 | -0.050 | 0.019 | -0.003 | -0.027 | 0.016 |
| 189.8 | A | -0.031 | -0.030 | -0.094 | -0.011 | 0.006 | -0.056 |
| 195.3 | A | 0.124 | 0.058 | 0.102 | -0.018 | -0.009 | -0.045 |
| 197.7 | A | 0.042 | 0.025 | 0.033 | 0.018 | -0.026 | -0.011 |
| 201.3 | A | -0.011 | 0.024 | 0.127 | 0.046 | -0.020 | 0.047 |
| 201.6 | A | 0.012 | 0.007 | 0.054 | 0.004 | -0.063 | -0.003 |
| 205.0 | A | -0.033 | 0.038 | 0.004 | 0.022 | 0.045 | 0.005 |
| 206.9 | A | -0.035 | -0.094 | -0.003 | -0.035 | -0.029 | 0.040 |
| 210.2 | A | 0.028 | 0.000 | -0.023 | -0.037 | -0.005 | 0.009 |
| 218.9 | A | 0.006 | -0.036 | -0.029 | 0.049 | 0.022 | 0.002 |
| 219.3 | A | -0.011 | -0.063 | -0.068 | -0.004 | 0.061 | 0.035 |
| 227.3 | A | 0.020 | 0.003 | 0.106 | 0.000 | 0.023 | -0.004 |
| 229.5 | A | 0.151 | 0.040 | -0.081 | 0.025 | -0.032 | -0.084 |
| 235.5 | A | 0.130 | 0.018 | -0.094 | 0.007 | 0.021 | -0.087 |
| 238.6 | A | 0.132 | -0.029 | 0.021 | -0.044 | 0.000 | -0.006 |
| 241.9 | A | 0.092 | 0.031 | -0.110 | 0.034 | 0.005 | -0.117 |
| 244.1 | A | 0.170 | 0.019 | 0.020 | 0.087 | 0.098 | -0.068 |
| 245.7 | A | 0.088 | 0.042 | -0.065 | -0.100 | -0.075 | -0.060 |
| 247.9 | A | 0.000 | 0.069 | -0.056 | -0.045 | 0.023 | -0.043 |
| 254.0 | A | -0.089 | -0.042 | -0.033 | -0.026 | 0.011 | -0.125 |
| 254.8 | A | -0.031 | 0.001 | -0.025 | -0.080 | -0.075 | 0.104 |
| 257.0 | A | 0.087 | -0.031 | 0.116 | -0.120 | -0.079 | -0.071 |
| 260.8 | A | 0.070 | 0.045 | 0.043 | -0.052 | -0.022 | -0.032 |
| 265.8 | A | 0.200 | 0.175 | 0.078 | 0.119 | 0.045 | -0.110 |
| 267.2 | A | 0.060 | 0.001 | 0.014 | -0.070 | -0.093 | 0.009 |
| 268.9 | A | -0.010 | -0.008 | -0.093 | 0.021 | 0.067 | 0.000 |
| 270.4 | A | 0.114 | 0.049 | 0.024 | 0.176 | 0.134 | -0.022 |
| 271.3 | A | -0.412 | -0.227 | -0.207 | 0.177 | 0.081 | 0.052 |
| 274.2 | A | -0.009 | -0.074 | -0.072 | -0.111 | 0.005 | 0.039 |
| 275.9 | A | -0.008 | 0.081 | 0.096 | 0.226 | 0.100 | -0.019 |
| 277.8 | A | -0.095 | 0.134 | -0.020 | 0.132 | 0.087 | -0.043 |
| 280.8 | A | -0.199 | 0.076 | -0.074 | -0.124 | -0.064 | -0.072 |
| 283.9 | A | 0.055 | -0.128 | -0.037 | 0.045 | 0.034 | 0.093 |
| 284.0 | A | -0.020 | 0.122 | 0.041 | -0.062 | -0.077 | -0.048 |
| 285.6 | A | 0.021 | 0.060 | -0.082 | -0.020 | -0.050 | 0.056 |
| 288.7 | A | -0.024 | 0.015 | -0.001 | 0.123 | 0.130 | -0.055 |
| 289.4 | A | 0.127 | 0.028 | 0.098 | -0.004 | -0.015 | 0.043 |
| 294.1 | A | 0.102 | -0.190 | -0.016 | -0.031 | -0.039 | 0.055 |
| 295.4 | A | 0.080 | -0.028 | -0.011 | 0.038 | 0.067 | -0.019 |
| 298.7 | A | -0.041 | 0.080 | -0.056 | 0.061 | 0.014 | 0.035 |
| 304.1 | A | -0.148 | 0.190 | -0.063 | 0.069 | 0.014 | 0.019 |
| 307.8 | A | -0.066 | -0.078 | -0.028 | -0.021 | 0.039 | -0.016 |
| 308.1 | A | 0.049 | -0.090 | -0.001 | -0.031 | 0.001 | 0.046 |
| 314.0 | A | -0.004 | 0.071 | 0.056 | -0.078 | -0.082 | 0.013 |
| 317.7 | A | -0.034 | -0.053 | -0.062 | 0.009 | 0.111 | -0.149 |
| 319.4 | A | -0.013 | 0.006 | 0.001 | -0.055 | -0.040 | 0.056 |
| 324.7 | A | -0.114 | -0.073 | -0.044 | -0.013 | -0.125 | 0.162 |
| 325.9 | A | 0.108 | 0.041 | -0.036 | -0.067 | -0.010 | -0.045 |
| 328.0 | A | 0.060 | -0.054 | 0.165 | -0.018 | -0.042 | -0.098 |
| 332.2 | A | -0.024 | -0.013 | -0.002 | -0.031 | 0.055 | -0.043 |
| 337.3 | A | 0.044 | 0.008 | 0.006 | -0.023 | 0.000 | 0.000 |
| 343.3 | A | 0.047 | 0.000 | 0.047 | 0.025 | 0.018 | -0.007 |
| 345.3 | A | -0.049 | -0.113 | 0.105 | 0.039 | -0.048 | -0.069 |
| 348.6 | A | -0.096 | -0.048 | -0.138 | 0.081 | -0.052 | 0.049 |
| 351.4 | A | 0.152 | 0.036 | 0.116 | -0.047 | 0.082 | -0.073 |
| 353.7 | A | -0.027 | -0.038 | 0.008 | 0.031 | -0.043 | 0.031 |
| 355.1 | A | -0.081 | -0.098 | -0.022 | 0.032 | -0.104 | 0.042 |
| 356.1 | A | -0.041 | -0.055 | -0.104 | 0.001 | 0.053 | 0.034 |
| 356.9 | A | -0.143 | -0.121 | -0.124 | -0.001 | -0.023 | 0.030 |
| 360.0 | A | -0.062 | -0.238 | -0.122 | -0.014 | -0.047 | -0.023 |
| 360.8 | A | 0.050 | -0.019 | 0.010 | -0.013 | 0.018 | -0.055 |
| 365.9 | A | 0.171 | 0.116 | 0.166 | -0.054 | -0.017 | -0.095 |
| 369.1 | A | -0.340 | -0.117 | -0.326 | -0.031 | -0.064 | 0.225 |
| 370.4 | A | 0.059 | -0.002 | 0.056 | -0.029 | 0.044 | -0.140 |
| 373.0 | A | -0.155 | -0.196 | -0.141 | -0.046 | -0.071 | -0.006 |
| 375.9 | A | -0.044 | -0.024 | 0.066 | 0.094 | -0.011 | -0.037 |
| 378.5 | A | -0.026 | -0.060 | -0.016 | 0.051 | -0.076 | 0.001 |
| 383.5 | A | 0.092 | -0.133 | 0.050 | -0.176 | -0.002 | -0.062 |
| 386.6 | A | 0.084 | 0.085 | 0.143 | -0.006 | -0.043 | -0.022 |
| 386.9 | A | -0.160 | -0.093 | -0.167 | -0.038 | -0.015 | 0.092 |
| 392.9 | A | 0.041 | 0.002 | 0.038 | 0.019 | 0.035 | 0.022 |
| 396.6 | A | -0.034 | -0.012 | -0.046 | 0.048 | 0.013 | -0.020 |
| 397.6 | A | -0.040 | 0.075 | -0.103 | 0.007 | -0.030 | 0.047 |
| 399.4 | A | -0.054 | -0.031 | 0.087 | -0.099 | -0.070 | -0.085 |
| 406.2 | A | -0.099 | 0.081 | -0.119 | 0.033 | -0.054 | 0.031 |
| 410.6 | A | -0.152 | -0.120 | -0.159 | 0.175 | 0.059 | -0.002 |
| 414.6 | A | 0.039 | -0.081 | 0.063 | 0.055 | 0.020 | -0.013 |
| 418.2 | A | -0.051 | 0.128 | 0.056 | 0.041 | 0.011 | -0.060 |
| 423.5 | A | 0.025 | 0.032 | -0.098 | 0.020 | 0.021 | 0.056 |
| 424.0 | A | -0.032 | -0.017 | -0.031 | -0.048 | -0.003 | 0.026 |
| 429.4 | A | 0.100 | -0.074 | 0.062 | 0.020 | 0.039 | 0.018 |
| 432.3 | A | 0.070 | 0.001 | 0.100 | 0.081 | 0.053 | -0.017 |
| 434.4 | A | 0.006 | -0.097 | -0.029 | 0.007 | -0.027 | 0.011 |
| 441.5 | A | -0.060 | -0.192 | 0.113 | 0.276 | 0.085 | -0.032 |
| 452.7 | A | 0.259 | 0.287 | 0.235 | -0.176 | -0.177 | 0.040 |
| 455.0 | A | 0.047 | -0.004 | 0.015 | -0.051 | 0.017 | -0.002 |
| 458.9 | A | -0.069 | 0.043 | -0.015 | -0.058 | 0.035 | -0.020 |
| 462.2 | A | 0.083 | 0.181 | 0.070 | -0.077 | -0.097 | -0.017 |
| 466.1 | A | -0.022 | -0.038 | 0.170 | 0.004 | -0.001 | -0.059 |
| 469.7 | A | 0.009 | -0.122 | 0.044 | -0.049 | 0.019 | 0.010 |
| 473.3 | A | 0.238 | 0.187 | 0.103 | 0.147 | -0.025 | 0.023 |
| 477.5 | A | 0.037 | 0.151 | -0.021 | -0.010 | -0.042 | -0.003 |
| 482.0 | A | 0.165 | 0.250 | 0.088 | -0.114 | -0.050 | 0.026 |
| 487.9 | A | 0.074 | 0.133 | -0.051 | 0.148 | 0.063 | 0.073 |
| 514.2 | A | -0.195 | -0.139 | -0.246 | -0.028 | 0.041 | 0.088 |
| 517.2 | A | -0.002 | -0.082 | 0.036 | 0.041 | -0.098 | -0.027 |
| 520.8 | A | 0.076 | 0.142 | 0.094 | -0.025 | 0.123 | -0.023 |
| 526.5 | A | -0.166 | -0.162 | -0.214 | -0.017 | 0.003 | 0.037 |
| 531.4 | A | -0.117 | -0.205 | -0.085 | -0.149 | 0.079 | -0.052 |
| 531.8 | A | 0.207 | 0.349 | 0.117 | 0.030 | 0.028 | 0.102 |
| 549.1 | A | -0.457 | -0.696 | 0.048 | 0.039 | -0.209 | -0.315 |
| 560.9 | A | -0.297 | -0.432 | -0.375 | -0.228 | 0.156 | -0.054 |
| 584.0 | A | -0.021 | 0.205 | 0.167 | 0.199 | -0.332 | 0.093 |
